# A search under pressure: Al5N3P2O12

DFT here is VASP in r²SCAN+rVV10.

S1 at 1 GPa, as DFT relaxed it:
P1; a 7.395, b 8.873, c 9.200, α 80.4, β 71.7, γ 71.7
Al 0.177 0.106 0.309
Al 0.708 0.278 0.033
Al 0.910 0.485 0.362
Al 0.424 0.176 0.968
Al 0.994 0.665 0.621
Al 0.618 0.915 0.135
Al 0.796 0.956 0.829
Al 0.905 0.597 0.001
Al 0.257 0.446 0.172
Al 0.576 0.960 0.649
P 0.102 0.332 0.796
P 0.762 0.068 0.326
P 0.221 0.893 0.610
P 0.555 0.575 0.243
N 0.837 0.300 0.551
N 0.472 0.505 0.722
N 0.263 0.775 0.013
N 0.167 0.898 0.021
N 0.568 0.558 0.754
N 0.807 0.212 0.647
O 0.414 0.854 0.656
O 0.126 0.314 0.301
O 0.664 0.504 0.366
O 0.702 0.507 0.086
O 0.620 0.092 0.487
O 0.740 0.925 0.267
O 0.892 0.305 0.867
O 0.021 0.542 0.805
O 0.373 0.053 0.145
O 0.368 0.524 0.274
O 0.532 0.057 0.811
O 0.712 0.221 0.224
O 0.802 0.838 0.677
O 0.238 0.022 0.477
O 0.019 0.565 0.152
O 0.787 0.798 0.980
O 0.701 0.087 0.988
O 0.186 0.290 0.941
O 0.976 0.035 0.329
O 0.455 0.352 0.027
O 0.203 0.742 0.564
O 0.049 0.959 0.748
O 0.951 0.576 0.492
O 0.510 0.754 0.230
Al has 4 or 5 O at 1.69–2.00 Å; N has 5 to 9 P/O at 2.59–4.14 Å (unbonded contacts, and nearby Al is not counted); N–N contacts of 1.09–1.10 Å; P–O contacts of 1.51–1.78 Å.

VASP's OSZICAR for S1 at 1 GPa, and the stress from its OUTCAR, to which the script adds a correction for the finite basis (the Pulay stress):
       N       E                     dE             d eps       ncg     rms          rms(c)
DAV:   1    -0.405564803832E+03   -0.40556E+03   -0.83156E+00  8632   0.167E+01    0.534E+00
DAV:   2    -0.405547726728E+03    0.17077E-01   -0.33270E-01  9432   0.280E+00    0.432E+00
DAV:   3    -0.405553156359E+03   -0.54296E-02   -0.18697E-01  9480   0.160E+00    0.744E-01
DAV:   4    -0.405541630969E+03    0.11525E-01   -0.52842E-02  9328   0.123E+00    0.604E-01
DAV:   5    -0.405541913206E+03   -0.28224E-03   -0.49709E-03  9232   0.306E-01    0.156E-01
DAV:   6    -0.405541806949E+03    0.10626E-03   -0.59383E-04  9720   0.187E-01    0.151E-01
DAV:   7    -0.405541769918E+03    0.37032E-04   -0.19201E-04  9456   0.659E-02    0.376E-02
DAV:   8    -0.405541768853E+03    0.10648E-05   -0.25843E-05  5048   0.585E-02
   1 F= -.40554177E+03 E0= -.40554177E+03  d E =-.701585E-19
  in kB       8.49991     8.48144     8.28492    -0.20375    -0.10242     0.23757
  external pressure =        8.42 kB  Pullay stress =        0.00 kB

S2 at 1 GPa, as DFT relaxed it:
P1; a 7.356, b 8.961, c 9.248, α 80.5, β 71.3, γ 71.5
Al 0.172 0.111 0.304
Al 0.716 0.268 0.028
Al 0.911 0.494 0.353
Al 0.426 0.177 0.963
Al 0.991 0.664 0.618
Al 0.616 0.916 0.131
Al 0.791 0.951 0.825
Al 0.913 0.596 0.995
Al 0.261 0.443 0.170
Al 0.570 0.961 0.646
P 0.106 0.333 0.790
P 0.759 0.068 0.323
P 0.211 0.904 0.600
P 0.557 0.577 0.238
N 0.424 0.593 0.818
N 0.654 0.311 0.669
N 0.222 0.818 0.035
N 0.131 0.938 0.012
N 0.790 0.299 0.573
N 0.581 0.591 0.795
O 0.391 0.870 0.661
O 0.120 0.318 0.299
O 0.664 0.509 0.362
O 0.708 0.507 0.083
O 0.616 0.091 0.484
O 0.737 0.927 0.263
O 0.897 0.301 0.863
O 0.022 0.540 0.799
O 0.370 0.055 0.139
O 0.370 0.525 0.269
O 0.534 0.056 0.807
O 0.711 0.219 0.221
O 0.792 0.832 0.677
O 0.252 0.016 0.459
O 0.026 0.566 0.147
O 0.794 0.796 0.976
O 0.703 0.082 0.983
O 0.191 0.296 0.934
O 0.974 0.035 0.327
O 0.460 0.346 0.027
O 0.195 0.748 0.565
O 0.023 0.986 0.722
O 0.951 0.574 0.489
O 0.510 0.755 0.224
Al has 4 or 5 O at 1.69–2.00 Å; N has 4 to 10 P/O at 2.64–4.11 Å (unbonded contacts); N–N contacts of 1.10 Å; P–O contacts of 1.51–1.77 Å.

VASP's OSZICAR for S2 at 1 GPa, and the stress from its OUTCAR, to which the script adds a correction for the finite basis (the Pulay stress):
       N       E                     dE             d eps       ncg     rms          rms(c)
DAV:   1    -0.405496603449E+03   -0.40550E+03   -0.82884E+00  8632   0.167E+01    0.533E+00
DAV:   2    -0.405479947216E+03    0.16656E-01   -0.33289E-01  9432   0.275E+00    0.432E+00
DAV:   3    -0.405485741453E+03   -0.57942E-02   -0.19105E-01  9472   0.161E+00    0.802E-01
DAV:   4    -0.405473646265E+03    0.12095E-01   -0.55254E-02  9328   0.122E+00    0.610E-01
DAV:   5    -0.405473912409E+03   -0.26614E-03   -0.49529E-03  9224   0.303E-01    0.156E-01
DAV:   6    -0.405473817538E+03    0.94871E-04   -0.58075E-04  9728   0.182E-01    0.164E-01
DAV:   7    -0.405473774468E+03    0.43070E-04   -0.18486E-04  9368   0.635E-02    0.389E-02
DAV:   8    -0.405473776366E+03   -0.18983E-05   -0.27627E-05  5216   0.592E-02
   1 F= -.40547378E+03 E0= -.40547378E+03  d E =-.517609E-21
  in kB       8.20894     7.96693     8.07040     0.01163    -0.17042     0.08987
  external pressure =        8.08 kB  Pullay stress =        0.00 kB

S3 at 1 GPa, as DFT relaxed it:
P1; a 7.360, b 8.784, c 9.544, α 80.8, β 70.7, γ 71.8
Al 0.178 0.106 0.296
Al 0.709 0.279 0.040
Al 0.892 0.494 0.357
Al 0.444 0.178 0.952
Al 0.015 0.660 0.584
Al 0.615 0.923 0.126
Al 0.810 0.943 0.824
Al 0.897 0.597 0.021
Al 0.249 0.448 0.178
Al 0.600 0.950 0.643
P 0.063 0.409 0.847
P 0.768 0.063 0.319
P 0.225 0.907 0.590
P 0.536 0.585 0.248
N 0.422 0.582 0.786
N 0.763 0.277 0.671
N 0.241 0.798 0.023
N 0.159 0.922 0.999
N 0.813 0.333 0.559
N 0.572 0.576 0.788
O 0.414 0.873 0.638
O 0.109 0.317 0.299
O 0.642 0.516 0.367
O 0.686 0.510 0.098
O 0.651 0.081 0.484
O 0.724 0.930 0.262
O 0.911 0.307 0.888
O 0.096 0.475 0.685
O 0.371 0.061 0.128
O 0.347 0.533 0.281
O 0.561 0.045 0.803
O 0.711 0.221 0.227
O 0.816 0.815 0.682
O 0.243 0.032 0.458
O 0.012 0.569 0.160
O 0.794 0.797 0.979
O 0.709 0.089 0.981
O 0.256 0.293 0.871
O 0.991 0.022 0.303
O 0.452 0.352 0.036
O 0.212 0.752 0.545
O 0.044 0.977 0.722
O 0.929 0.615 0.457
O 0.498 0.764 0.224
Al has 4 or 5 P/O at 1.67–2.29 Å; N has 5 to 9 P/O at 2.62–4.32 Å (unbonded contacts, and nearby Al is not counted); N–N contacts of 1.09–1.10 Å; P–O contacts of 1.51–1.59 Å.

VASP's OSZICAR for S3 at 1 GPa, and the stress from its OUTCAR, to which the script adds a correction for the finite basis (the Pulay stress):
       N       E                     dE             d eps       ncg     rms          rms(c)
DAV:   1    -0.405321431039E+03   -0.40532E+03   -0.83945E+00  8584   0.168E+01    0.536E+00
DAV:   2    -0.405306042767E+03    0.15388E-01   -0.34035E-01  9424   0.273E+00    0.435E+00
DAV:   3    -0.405311945628E+03   -0.59029E-02   -0.18576E-01  9480   0.163E+00    0.806E-01
DAV:   4    -0.405300291814E+03    0.11654E-01   -0.52478E-02  9336   0.120E+00    0.575E-01
DAV:   5    -0.405300623790E+03   -0.33198E-03   -0.51922E-03  9272   0.305E-01    0.154E-01
DAV:   6    -0.405300527513E+03    0.96278E-04   -0.58945E-04  9728   0.185E-01    0.159E-01
DAV:   7    -0.405300506263E+03    0.21250E-04   -0.20050E-04  9448   0.690E-02    0.417E-02
DAV:   8    -0.405300499729E+03    0.65340E-05   -0.37058E-05  6368   0.628E-02
   1 F= -.40530050E+03 E0= -.40530050E+03  d E =-.125734E-20
  in kB       7.82446     7.66056     7.65108     0.00330    -0.07398     0.02107
  external pressure =        7.71 kB  Pullay stress =        0.00 kB

S5 at 1 GPa, as DFT relaxed it:
P1; a 7.393, b 8.871, c 9.202, α 80.4, β 71.7, γ 71.7
Al 0.178 0.110 0.303
Al 0.710 0.283 0.026
Al 0.910 0.489 0.356
Al 0.425 0.181 0.962
Al 0.995 0.670 0.615
Al 0.618 0.920 0.128
Al 0.798 0.960 0.822
Al 0.906 0.601 0.995
Al 0.257 0.450 0.165
Al 0.577 0.965 0.642
P 0.104 0.337 0.789
P 0.764 0.072 0.319
P 0.223 0.898 0.603
P 0.555 0.580 0.237
N 0.838 0.305 0.544
N 0.475 0.510 0.717
N 0.263 0.779 0.006
N 0.171 0.903 0.013
N 0.572 0.563 0.749
N 0.806 0.218 0.642
O 0.415 0.859 0.649
O 0.126 0.319 0.295
O 0.664 0.509 0.359
O 0.702 0.511 0.079
O 0.622 0.097 0.480
O 0.740 0.930 0.261
O 0.894 0.309 0.860
O 0.022 0.547 0.799
O 0.374 0.057 0.138
O 0.369 0.528 0.267
O 0.534 0.062 0.804
O 0.717 0.225 0.217
O 0.803 0.843 0.670
O 0.241 0.026 0.470
O 0.019 0.569 0.146
O 0.788 0.803 0.973
O 0.702 0.091 0.981
O 0.188 0.296 0.934
O 0.978 0.037 0.323
O 0.456 0.356 0.021
O 0.204 0.746 0.557
O 0.050 0.964 0.741
O 0.952 0.580 0.485
O 0.510 0.759 0.223
Al has 4 or 5 O at 1.69–2.00 Å; N has 5 to 9 P/O at 2.59–4.14 Å (unbonded contacts, and nearby Al is not counted); N–N contacts of 1.09–1.10 Å; P–O contacts of 1.51–1.78 Å.

VASP's OSZICAR for S5 at 1 GPa, and the stress from its OUTCAR, to which the script adds a correction for the finite basis (the Pulay stress):
       N       E                     dE             d eps       ncg     rms          rms(c)
DAV:   1    -0.405564587265E+03   -0.40556E+03   -0.83194E+00  8640   0.167E+01    0.533E+00
DAV:   2    -0.405547704590E+03    0.16883E-01   -0.33293E-01  9424   0.281E+00    0.431E+00
DAV:   3    -0.405553184576E+03   -0.54800E-02   -0.18719E-01  9480   0.161E+00    0.742E-01
DAV:   4    -0.405541645244E+03    0.11539E-01   -0.52779E-02  9336   0.123E+00    0.602E-01
DAV:   5    -0.405541940800E+03   -0.29556E-03   -0.50564E-03  9232   0.308E-01    0.157E-01
DAV:   6    -0.405541831152E+03    0.10965E-03   -0.60298E-04  9728   0.189E-01    0.151E-01
DAV:   7    -0.405541794989E+03    0.36163E-04   -0.19741E-04  9448   0.670E-02    0.377E-02
DAV:   8    -0.405541793323E+03    0.16661E-05   -0.26646E-05  5088   0.592E-02
   1 F= -.40554179E+03 E0= -.40554179E+03  d E =-.951715E-21
  in kB       7.99495     8.08699     7.84542    -0.03330    -0.10842    -0.06737
  external pressure =        7.98 kB  Pullay stress =        0.00 kB

N at 1 GPa, as DFT relaxed it:
P42/mnm; a 3.737, b 3.737, c 4.898, α 90.0, β 90.0, γ 90.0
N 4f 0.896 0.896 0.000
N has 1 neighbours at 1.10 Å.

VASP's OSZICAR for N at 1 GPa, and the stress from its OUTCAR, to which the script adds a correction for the finite basis (the Pulay stress):
       N       E                     dE             d eps       ncg     rms          rms(c)
DAV:   1    -0.360755305229E+02   -0.36076E+02   -0.63540E-01  2912   0.130E+01    0.661E-01
DAV:   2    -0.360714867748E+02    0.40437E-02   -0.13962E-02  3840   0.113E+00    0.346E-01
DAV:   3    -0.360711701059E+02    0.31667E-03   -0.34783E-03  4416   0.637E-01    0.732E-02
DAV:   4    -0.360711974238E+02   -0.27318E-04   -0.11408E-04  4520   0.113E-01    0.258E-02
DAV:   5    -0.360712046131E+02   -0.71893E-05   -0.96107E-06  3792   0.271E-02    0.354E-03
DAV:   6    -0.360712046712E+02   -0.58128E-07   -0.44074E-07  3512   0.936E-03
   1 F= -.36071205E+02 E0= -.36071205E+02  d E =-.106801E-12
  in kB       7.15686     7.15686     7.00327     0.00000     0.00000     0.00000
  external pressure =        7.11 kB  Pullay stress =        0.00 kB

AlPO4 at 1 GPa, as DFT relaxed it:
P3121; a 4.843, b 4.843, c 10.823, α 90.0, β 90.0, γ 120.0
Al 3a 0.458 0.458 0.000
P 3b 0.456 0.456 0.500
O 6c 0.865 0.272 0.789
O 6c 0.105 0.413 0.059
Al has 4 O at 1.73–1.74 Å; P–O contacts of 1.53 Å.

VASP's OSZICAR for AlPO4 at 1 GPa, and the stress from its OUTCAR, to which the script adds a correction for the finite basis (the Pulay stress):
       N       E                     dE             d eps       ncg     rms          rms(c)
DAV:   1    -0.167849735412E+03   -0.16785E+03   -0.36688E+00  2752   0.180E+01    0.330E+00
DAV:   2    -0.167835602801E+03    0.14133E-01   -0.14006E-01  3088   0.214E+00    0.237E+00
DAV:   3    -0.167836051158E+03   -0.44836E-03   -0.72240E-02  2712   0.123E+00    0.289E-01
DAV:   4    -0.167833207886E+03    0.28433E-02   -0.96289E-03  3136   0.705E-01    0.264E-01
DAV:   5    -0.167833092049E+03    0.11584E-03   -0.17520E-03  3192   0.229E-01    0.992E-02
DAV:   6    -0.167833092341E+03   -0.29162E-06   -0.31162E-04  3240   0.154E-01    0.113E-01
DAV:   7    -0.167833011662E+03    0.80678E-04   -0.14040E-05  2256   0.318E-02    0.239E-02
DAV:   8    -0.167833038868E+03   -0.27205E-04   -0.90465E-06  1688   0.178E-02    0.284E-02
DAV:   9    -0.167833026449E+03    0.12419E-04   -0.35277E-06  1648   0.213E-02    0.402E-03
DAV:  10    -0.167833025891E+03    0.55828E-06   -0.12576E-06  1528   0.119E-02
   1 F= -.16783303E+03 E0= -.16783303E+03  d E =-.146852E-13
  in kB       7.25050     7.25050     7.31913     0.00000     0.00000     0.00000
  external pressure =        7.27 kB  Pullay stress =        0.00 kB

Al2O3 at 1 GPa, as DFT relaxed it:
R-3c; a 4.744, b 4.744, c 12.946, α 90.0, β 90.0, γ 120.0
Al 12c 0.000 0.000 0.148
O 18e 0.694 0.000 0.250
Al has 6 O at 1.85–1.96 Å.

VASP's OSZICAR for Al2O3 at 1 GPa, and the stress from its OUTCAR, to which the script adds a correction for the finite basis (the Pulay stress):
       N       E                     dE             d eps       ncg     rms          rms(c)
DAV:   1    -0.951244052176E+02   -0.95124E+02   -0.14092E+00 11312   0.101E+01    0.205E+00
DAV:   2    -0.951055680980E+02    0.18837E-01   -0.93294E-02 14384   0.315E+00    0.209E+00
DAV:   3    -0.951037523333E+02    0.18158E-02   -0.14700E-02 14392   0.857E-01    0.112E+00
DAV:   4    -0.951045309014E+02   -0.77857E-03   -0.23996E-03 13848   0.664E-01    0.399E-01
DAV:   5    -0.951045442749E+02   -0.13374E-04   -0.86191E-04 14064   0.223E-01    0.258E-02
DAV:   6    -0.951045433160E+02    0.95892E-06   -0.64723E-05 13712   0.662E-02    0.167E-02
DAV:   7    -0.951045604050E+02   -0.17089E-04   -0.36194E-06  8568   0.312E-02    0.712E-03
DAV:   8    -0.951045558921E+02    0.45130E-05   -0.24426E-06  6784   0.106E-02    0.142E-03
DAV:   9    -0.951045560650E+02   -0.17289E-06   -0.27869E-07  6776   0.874E-03
   1 F= -.95104556E+02 E0= -.95104556E+02  d E =-.391615E-16
  in kB       8.05034     8.05034     7.81820     0.00000    -0.00000     0.00000
  external pressure =        7.97 kB  Pullay stress =        0.00 kB

P3N5 at 1 GPa, as DFT relaxed it:
C2/c; a 8.098, b 5.830, c 9.145, α 90.0, β 115.9, γ 90.0
P 4e 0.000 0.520 0.250
P 8f 0.635 0.704 0.556
N 8f 0.356 0.142 0.599
N 8f 0.136 0.641 0.196
N 4a 0.000 0.000 0.500
N has 2 or 3 P at 1.54–1.70 Å.

VASP's OSZICAR for P3N5 at 1 GPa, and the stress from its OUTCAR, to which the script adds a correction for the finite basis (the Pulay stress):
       N       E                     dE             d eps       ncg     rms          rms(c)
DAV:   1    -0.150349406221E+03   -0.15035E+03   -0.37238E+00  6800   0.177E+01    0.296E+00
DAV:   2    -0.150318833415E+03    0.30573E-01   -0.18972E-01  7163   0.472E+00    0.198E+00
DAV:   3    -0.150321748371E+03   -0.29150E-02   -0.96276E-02  7560   0.194E+00    0.818E-01
DAV:   4    -0.150319499646E+03    0.22487E-02   -0.21574E-02  8691   0.162E+00    0.289E-01
DAV:   5    -0.150319117722E+03    0.38192E-03   -0.26977E-03  7192   0.458E-01    0.714E-02
DAV:   6    -0.150319166388E+03   -0.48666E-04   -0.11739E-03  7438   0.238E-01    0.714E-02
DAV:   7    -0.150319139773E+03    0.26615E-04   -0.12292E-04  7064   0.991E-02    0.392E-02
DAV:   8    -0.150319130097E+03    0.96753E-05   -0.44634E-05  7120   0.498E-02    0.186E-02
DAV:   9    -0.150319124642E+03    0.54553E-05   -0.59285E-06  4048   0.223E-02    0.247E-03
DAV:  10    -0.150319125299E+03   -0.65647E-06   -0.30902E-06  3552   0.151E-02
   1 F= -.15031913E+03 E0= -.15031913E+03  d E =-.307068E-14
  in kB       7.54982     7.38010     7.46040    -0.00000    -0.00000     0.01288
  external pressure =        7.46 kB  Pullay stress =        0.00 kB
